# Thermal conductivity of the lattice: Si3SnHgSe9, polymorph F2

The nominal charges in Si3SnHgSe9 are Si +4, Sn +4, Hg +2 and Se -2.

Thermal conductivity of the lattice of polymorph F2, from three-phonon and isotope scattering in the learned potential (phono3py, relaxation times, with the terms between branches)
Polymorph F2 is an ensemble of orderings. The values are for ordering F2-1 (P1, 28 atoms) and ordering F2-5 (P1, 56 atoms), which stand for 92% and 8% of its weight at 300 K, each for itself and for any uncalculated orderings that are assigned to it. Its values are their averages with those weights, scaled to add up to one, at every temperature, and a spread is their weighted standard deviation. Each is a periodic ordering, so disorder within a crystal isn't included.
| T (K) | Mean over directions (W/(m K)) | Share from coherence between branches | Spread among orderings |
| --- | --- | --- | --- |
| 100 | 1.03 | 8% | 0.094 |
| 200 | 0.660 | 20% | 0.040 |
| 300 | 0.545 | 31% | 0.023 |
| 600 | 0.421 | 52% | 0.0085 |
| 900 | 0.381 | 64% | 0.0042 |

At 300 K, in W/(m K)
| Mean | Error bar | Along a in ordering F2-1 | Along b in ordering F2-1 | Along c in ordering F2-1 | Mean with 30 nm grains |
| --- | --- | --- | --- | --- | --- |
| 0.55 | ±0.13 | 0.611 | 0.707 | 0.339 | 0.440 |

Sources of the error bar of ordering F2-1, added in quadrature
| Source | Arithmetic | Change (W/(m K)) |
| --- | --- | --- |
| Mesh | 0.541 − 0.538 | 0.003 |
| Range of the constants | 0.649 − 0.541 | 0.108 |

Diffusivity κ/C and effusivity √(κC) of ordering F2-1, from the mean conductivity and the harmonic heat capacity
| T (K) | κ (W/(m K)) | C (MJ/(m³ K)) | Diffusivity (mm²/s) | Effusivity (W √s/(m² K)) |
| --- | --- | --- | --- | --- |
| 100 | 1.00 | 0.963 | 1.04 | 980 |
| 300 | 0.538 | 1.42 | 0.378 | 880 |
| 600 | 0.419 | 1.53 | 0.275 | 800 |

The modes of ordering F2-1 at 300 K, with medians weighted by the heat carried as particles
| Median frequency (THz) | Speed (km/s) | Lifetime (ps) | Mean free path (nm) |
| --- | --- | --- | --- |
| 1.0 | 1.58 | 4.2 | 5.8 |

Anharmonicity of ordering F2-1
| T (K) | Width ÷ frequency, capped at 100%, mean by heat capacity | Heat capacity in overdamped modes | Anharmonic share of the rms force |
| --- | --- | --- | --- |
| 100 | 1.1% | 0.0% | 15% |
| 300 | 2.8% | 0.0% | 25% |
| 600 | 5.4% | 0.1% | 36% |

Limits and warnings
The bar is the mean's alone, and covers the mesh and the range of the third-order constants, but those constants weren't tested against DFT for ordering F2-1 or ordering F2-5. It doesn't cover the harmonic supercell's size, four-phonon scattering, the shift of frequencies with temperature or defects, which may matter more.
The error bar is the weighted mean of the orderings' own, which are 0.108 for ordering F2-1 and 0.357 for ordering F2-5.
The formula for the coherence counts beating within one layer, chain or molecular unit as flow, even where no force joins that unit to the next. So it can overstate the conductivity across weak bonds, and with it the mean, which the bar doesn't cover.
In ordering F2-1 a shorter range for the third-order constants changes the value by 20%, so it isn't converged in that range.
In ordering F2-5 a coarser mesh changes the value at 300 K by −23%, so it isn't converged to better than that.
With the force constants interpolated between the supercell's own wave vectors, ordering F2-1 has imaginary modes down to 0.47i THz, which are left out of any sum that meets them. At q = (5/37, 2/37, 10/37) in the conventional cell's reciprocal axes, interpolation gives 0.47i THz, and a supercell that holds that wave vector gives 0.38 THz. So that mode is an artefact of the interpolation. False softness tends to overstate the atoms' thermal motion, and makes other values that hang on the lowest modes less sure.
With the force constants interpolated between the supercell's own wave vectors, ordering F2-5 has imaginary modes down to 0.41i THz, which are left out of any sum that meets them. At q = (−1/19, −2/19, −2/19) in the conventional cell's reciprocal axes, interpolation gives 0.41i THz, and a supercell that holds that wave vector gives 0.24 THz. So that mode is an artefact of the interpolation. False softness tends to overstate the atoms' thermal motion, and makes other values that hang on the lowest modes less sure.
For Hg in ordering F2-1 45% of the rms force isn't harmonic at 300 K, so that element's motion is rough from there.
For Hg in ordering F2-5 62% of the rms force isn't harmonic at 600 K, so that element's motion is rough from there.
No separate long-range electric term is added to the phonons, so the splitting of longitudinal from transverse optical modes is missing at Γ and rough near it.
The values are for a perfect crystal, and assume that the phase survives at each temperature.

Wall time and hardware
The test of anharmonicity, the third-order constants and phono3py's three runs, in the learned potential, for ordering F2-1 (28 atoms in the cell): 866 s on one H100 and 20 CPU cores, both shared with up to five other calculations.
The test of anharmonicity, the third-order constants and phono3py's three runs, in the learned potential, for ordering F2-5 (56 atoms in the cell): 2,072 s on one H100 and 20 CPU cores, both shared with up to five other calculations.




Further known sources of error: the mesh of k-points or wave vectors.